# Powder patterns and thermal motion: Rb9Ca5Sn4H27, polymorph S67

DFT here is VASP in r²SCAN+rVV10.

The nominal charges in Rb9Ca5Sn4H27 are Rb +1, Ca +2, Sn +2 and H -1.

Conventional cell of polymorph S67 at 300 K, from DFT's static cell and the learned potential's expansion by zero-point and thermal motion together
| Space group | a (Å) | b | c | α (°) | β | γ |
| --- | --- | --- | --- | --- | --- | --- |
| P1 | 6.204 | 9.357 | 17.669 | 80.4 | 88.5 | 71.1 |

Its highest X-ray peaks from 2θ = 3.1° to 70°, simulated for a wavelength of 1.5406 Å and lines 0.12° wide, each given by the reflection that adds the most at its top
| h k l | d (Å) | 2θ (°) | Peak's height (highest = 100) |
| --- | --- | --- | --- |
| 0 0 1 | 17.415 | 5.07 | 88 |
| 1 0 4 | 3.447 | 25.83 | 79 |
| 1 1 −4 | 3.358 | 26.52 | 57 |
| 1 −1 3 | 3.281 | 27.15 | 32 |
| 2 1 0 | 3.101 | 28.77 | 100 |
| 1 3 2 | 3.010 | 29.66 | 58 |

Mean square displacements in S67 at 300 K, in the learned potential (Å²)
| H | Ca | Rb | Sn |
| --- | --- | --- | --- |
| 0.0764 | 0.0206 | 0.0404 | 0.0369 |

Limits and warnings
Texture, absorption, anomalous scattering and diffuse scattering are left out.
The peaks' angles have no error bar, since the learned potential's relaxed structure is too far from DFT's for their lines to be compared.
For these phonons DFT's structure of S67 was relaxed afresh in the learned potential, which changed it by −0.6% in volume and up to 0.98 Å in an atom's place. Only the thermal motion and expansion come from the result, which can differ from the search's structure too.
In S67 81% of the rms force at 100 K isn't harmonic, so its values at that temperature and above are rough.
No separate long-range electric term is added to the phonons, so the splitting of longitudinal from transverse optical modes is missing at Γ and rough near it.
Ordinary hydrogen gives neutrons a large incoherent background, and the deuteride's strengths would differ.
